# A search for the full decomposition for S3: RbMgAuBr4

Its self-consistent runs, the preliminary ones and those for corrections included. Energies and band edges depend on the cutoff and k-points, and different programs and functionals share no zero
| Program | Functional | Cutoff (eV) | Cell | Å³/atom | k-points | Energy (eV) | Pressure (GPa) | Largest force (eV/Å) |
| --- | --- | --- | --- | --- | --- | --- | --- | --- |
| VASP | r2scan+rvv10 (spin) | 500 | Mg1Br2 | 27.920 | 12 | −35.28991 |  | 0.0003 |
| VASP | r2scan+rvv10 | 600 | Mg1Br2 | 26.528 | 9 | −35.29247 | −0.004 | 0.0008 |
| VASP | r2scan+rvv10 | 600 | Mg1Br2 | 26.528 | 38 | −35.30372 | −0.064 | 0.0058 |
| VASP | r2scan+rvv10 (spin) | 500 | Rb2Au2Br6 | 33.890 | 7 | −218.52899 |  | 0.2036 |
| VASP | r2scan+rvv10 | 600 | Rb2Au2Br6 | 32.988 | 7 | −218.57887 | 0.018 | 0.0182 |
| VASP | r2scan+rvv10 | 600 | Rb2Au2Br6 | 32.988 | 24 | −218.62034 | −0.009 | 0.0814 |
| VASP | r2scan+rvv10 | 600 | Rb2Au2Br6 | 32.988 | 21 | −218.62094 | −0.020 | 0.0829 |
| VASP | r2scan+rvv10 (spin) | 500 | Rb2Mg2Br6 | 31.583 | 6 | −136.67367 |  | 0.0169 |
| VASP | r2scan+rvv10 | 600 | Rb2Mg2Br6 | 30.385 | 6 | −136.70178 | 0.034 | 0.0016 |
| VASP | r2scan+rvv10 | 600 | Rb2Mg2Br6 | 30.385 | 12 | −136.70387 | 0.042 | 0.0014 |
| VASP | r2scan+rvv10 (spin) | 500 | Mg1Au1 | 17.612 | 14 | −54.60433 |  | 0.0000 |
| VASP | r2scan+rvv10 (spin) | 600 | Mg1Au1 | 17.209 | 28 | −54.67488 | 0.118 | 0.0000 |
| VASP | r2scan+rvv10 (spin) | 500 | Mg1Au1 | 17.209 | 55 | −54.64810 |  | 0.0000 |
| VASP | r2scan+rvv10 | 500 | Mg1Au1 | 17.209 | 55 | −54.64810 |  | 0.0000 |
| VASP | r2scan+rvv10 | 600 | Mg1Au1 | 17.209 | 140 | −54.65302 | −0.029 | 0.0000 |
